# Phonons of S1 in DFT: K2CrPdO5

Calculated with VASP (r²SCAN+rVV10) and phonopy.

## The displacements

| Run | Atom | Displacement (Å) | Energy above the undisplaced cell (meV) | Restoring force over displacement (eV/Å²) | Electronic steps |
| --- | --- | --- | --- | --- | --- |
| 1 | O 1 | 0.0167 0.0111 0.0001 | 3.91 | 7.122 | 15 |
| 2 | O 1 | −0.0167 0.0111 −0.0001 | 7.03 | 21.293 | 15 |
| 3 | O 1 | −0.0037 0.0000 0.0197 | 9.20 | 30.476 | 15 |
| 4 | O 5 | 0.0167 0.0111 0.0001 | 6.82 | 20.940 | 15 |
| 5 | O 5 | −0.0167 0.0111 −0.0001 | 9.70 | 34.248 | 13 |
| 6 | O 5 | −0.0037 0.0000 0.0197 | 4.32 | 8.803 | 15 |
| 7 | O 7 | 0.0167 0.0111 0.0001 | 3.69 | 5.547 | 15 |
| 8 | O 7 | −0.0167 0.0111 −0.0001 | 5.32 | 12.067 | 14 |
| 9 | O 7 | −0.0037 0.0000 0.0197 | 8.02 | 26.920 | 15 |
| 10 | O 13 | 0.0167 0.0111 0.0001 | 4.55 | 9.326 | 15 |
| 11 | O 13 | −0.0167 0.0111 −0.0001 | 5.46 | 12.446 | 15 |
| 12 | O 13 | −0.0037 0.0000 0.0197 | 6.70 | 19.343 | 15 |
| 13 | O 17 | 0.0167 0.0111 0.0001 | 6.34 | 20.265 | 12 |
| 14 | O 17 | −0.0167 0.0111 −0.0001 | 4.17 | 8.278 | 13 |
| 15 | O 17 | −0.0037 0.0000 0.0197 | 5.64 | 13.460 | 15 |
| 16 | O 21 | 0.0167 0.0111 0.0001 | 6.90 | 19.518 | 15 |
| 17 | O 21 | −0.0167 0.0111 −0.0001 | 4.74 | 11.850 | 13 |
| 18 | O 21 | −0.0037 0.0000 0.0197 | 6.44 | 16.730 | 15 |
| 19 | O 23 | 0.0167 0.0111 0.0001 | 7.55 | 23.536 | 15 |
| 20 | O 23 | −0.0167 0.0111 −0.0001 | 7.79 | 26.279 | 14 |
| 21 | O 23 | −0.0037 0.0000 0.0197 | 5.68 | 15.707 | 13 |
| 22 | O 29 | 0.0167 0.0111 0.0001 | 5.64 | 15.043 | 14 |
| 23 | O 29 | −0.0167 0.0111 −0.0001 | 5.64 | 14.443 | 13 |
| 24 | O 29 | −0.0037 0.0000 0.0197 | 4.80 | 10.925 | 15 |
| 25 | O 31 | 0.0167 0.0111 0.0001 | 5.27 | 13.867 | 15 |
| 26 | O 31 | −0.0167 0.0111 −0.0001 | 5.24 | 12.003 | 13 |
| 27 | O 31 | −0.0037 0.0000 0.0197 | 4.60 | 9.984 | 15 |
| 28 | O 37 | 0.0167 0.0111 0.0001 | 5.14 | 13.121 | 15 |
| 29 | O 37 | −0.0167 0.0111 −0.0001 | 5.43 | 15.509 | 14 |
| 30 | O 37 | −0.0037 0.0000 0.0197 | 3.67 | 4.464 | 15 |
| 31 | K 41 | 0.0167 0.0111 0.0001 | 3.08 | 1.888 | 15 |
| 32 | K 41 | −0.0167 0.0111 −0.0001 | 3.01 | 1.900 | 15 |
| 33 | K 41 | −0.0037 0.0000 0.0197 | 2.97 | 1.670 | 13 |
| 34 | K 45 | 0.0167 0.0111 0.0001 | 3.38 | 3.625 | 15 |
| 35 | K 45 | −0.0167 0.0111 −0.0001 | 3.00 | 1.867 | 13 |
| 36 | K 45 | −0.0037 0.0000 0.0197 | 3.31 | 3.321 | 13 |
| 37 | K 47 | 0.0167 0.0111 0.0001 | 3.16 | 2.786 | 15 |
| 38 | K 47 | −0.0167 0.0111 −0.0001 | 3.11 | 2.198 | 15 |
| 39 | K 47 | −0.0037 0.0000 0.0197 | 3.31 | 2.284 | 15 |
| 40 | K 53 | 0.0167 0.0111 0.0001 | 3.00 | 2.584 | 15 |
| 41 | K 53 | −0.0167 0.0111 −0.0001 | 3.27 | 2.756 | 15 |
| 42 | K 53 | −0.0037 0.0000 0.0197 | 3.34 | 3.174 | 15 |
| 43 | Cr 57 | 0.0167 0.0111 0.0001 | 15.28 | 61.232 | 15 |
| 44 | Cr 57 | −0.0167 0.0111 −0.0001 | 13.80 | 53.891 | 15 |
| 45 | Cr 57 | −0.0037 0.0000 0.0197 | 15.80 | 65.594 | 14 |
| 46 | Cr 61 | 0.0167 0.0111 0.0001 | 14.82 | 62.404 | 15 |
| 47 | Cr 61 | −0.0167 0.0111 −0.0001 | 15.57 | 62.271 | 15 |
| 48 | Cr 61 | −0.0037 0.0000 0.0197 | 14.85 | 60.653 | 15 |
| 49 | Pd 65 | 0.0167 0.0111 0.0001 | 7.59 | 24.365 | 15 |
| 50 | Pd 65 | −0.0167 0.0111 −0.0001 | 6.69 | 19.858 | 13 |
| 51 | Pd 65 | −0.0037 0.0000 0.0197 | 6.04 | 17.263 | 15 |
| 52 | Pd 69 | 0.0167 0.0111 0.0001 | 6.45 | 19.737 | 13 |
| 53 | Pd 69 | −0.0167 0.0111 −0.0001 | 6.64 | 19.298 | 15 |
| 54 | Pd 69 | −0.0037 0.0000 0.0197 | 9.19 | 30.058 | 14 |
| 55 | O 1 | −0.0167 −0.0111 −0.0001 | 4.24 | 6.929 | 13 |
| 56 | O 1 | 0.0167 −0.0111 0.0001 | 6.66 | 20.419 | 15 |
| 57 | O 1 | 0.0037 0.0000 −0.0197 | 7.91 | 28.345 | 15 |
| 58 | O 5 | −0.0167 −0.0111 −0.0001 | 6.92 | 20.998 | 13 |
| 59 | O 5 | 0.0167 −0.0111 0.0001 | 8.82 | 31.704 | 14 |
| 60 | O 5 | 0.0037 0.0000 −0.0197 | 4.60 | 9.051 | 15 |
| 61 | O 7 | −0.0167 −0.0111 −0.0001 | 3.89 | 5.620 | 13 |
| 62 | O 7 | 0.0167 −0.0111 0.0001 | 4.86 | 12.081 | 15 |
| 63 | O 7 | 0.0037 0.0000 −0.0197 | 8.46 | 28.737 | 15 |
| 64 | O 13 | −0.0167 −0.0111 −0.0001 | 4.55 | 9.405 | 15 |
| 65 | O 13 | 0.0167 −0.0111 0.0001 | 4.88 | 12.521 | 13 |
| 66 | O 13 | 0.0037 0.0000 −0.0197 | 6.32 | 19.076 | 14 |
| 67 | O 17 | −0.0167 −0.0111 −0.0001 | 7.29 | 21.111 | 15 |
| 68 | O 17 | 0.0167 −0.0111 0.0001 | 4.45 | 8.050 | 15 |
| 69 | O 17 | 0.0037 0.0000 −0.0197 | 5.08 | 13.397 | 13 |
| 70 | O 21 | −0.0167 −0.0111 −0.0001 | 6.10 | 18.792 | 13 |
| 71 | O 21 | 0.0167 −0.0111 0.0001 | 5.35 | 11.900 | 15 |
| 72 | O 21 | 0.0037 0.0000 −0.0197 | 5.53 | 16.417 | 13 |
| 73 | O 23 | −0.0167 −0.0111 −0.0001 | 6.96 | 22.270 | 13 |
| 74 | O 23 | 0.0167 −0.0111 0.0001 | 8.44 | 28.109 | 14 |
| 75 | O 23 | 0.0037 0.0000 −0.0197 | 6.01 | 16.000 | 15 |
| 76 | O 29 | −0.0167 −0.0111 −0.0001 | 5.58 | 14.359 | 15 |
| 77 | O 29 | 0.0167 −0.0111 0.0001 | 5.62 | 15.150 | 15 |
| 78 | O 29 | 0.0037 0.0000 −0.0197 | 4.97 | 11.171 | 15 |
| 79 | O 31 | −0.0167 −0.0111 −0.0001 | 5.44 | 12.916 | 14 |
| 80 | O 31 | 0.0167 −0.0111 0.0001 | 5.07 | 12.814 | 15 |
| 81 | O 31 | 0.0037 0.0000 −0.0197 | 4.61 | 9.316 | 15 |
| 82 | O 37 | −0.0167 −0.0111 −0.0001 | 5.49 | 13.316 | 15 |
| 83 | O 37 | 0.0167 −0.0111 0.0001 | 6.15 | 15.748 | 15 |
| 84 | O 37 | 0.0037 0.0000 −0.0197 | 3.47 | 4.479 | 15 |
| 85 | K 41 | −0.0167 −0.0111 −0.0001 | 3.05 | 2.008 | 15 |
| 86 | K 41 | 0.0167 −0.0111 0.0001 | 3.08 | 1.835 | 14 |
| 87 | K 41 | 0.0037 0.0000 −0.0197 | 3.04 | 1.662 | 15 |
| 88 | K 45 | −0.0167 −0.0111 −0.0001 | 3.46 | 3.781 | 15 |
| 89 | K 45 | 0.0167 −0.0111 0.0001 | 3.07 | 1.732 | 13 |
| 90 | K 45 | 0.0037 0.0000 −0.0197 | 3.42 | 3.644 | 15 |
| 91 | K 47 | −0.0167 −0.0111 −0.0001 | 3.27 | 2.587 | 14 |
| 92 | K 47 | 0.0167 −0.0111 0.0001 | 3.19 | 2.480 | 15 |
| 93 | K 47 | 0.0037 0.0000 −0.0197 | 2.95 | 2.275 | 15 |
| 94 | K 53 | −0.0167 −0.0111 −0.0001 | 3.36 | 2.510 | 13 |
| 95 | K 53 | 0.0167 −0.0111 0.0001 | 3.11 | 2.431 | 13 |
| 96 | K 53 | 0.0037 0.0000 −0.0197 | 3.25 | 3.046 | 13 |
| 97 | Cr 57 | −0.0167 −0.0111 −0.0001 | 14.66 | 61.799 | 15 |
| 98 | Cr 57 | 0.0167 −0.0111 0.0001 | 13.65 | 56.822 | 15 |
| 99 | Cr 57 | 0.0037 0.0000 −0.0197 | 15.71 | 65.315 | 13 |
| 100 | Cr 61 | −0.0167 −0.0111 −0.0001 | 15.25 | 61.354 | 13 |
| 101 | Cr 61 | 0.0167 −0.0111 0.0001 | 14.81 | 62.748 | 13 |
| 102 | Cr 61 | 0.0037 0.0000 −0.0197 | 14.84 | 60.866 | 15 |
| 103 | Pd 65 | −0.0167 −0.0111 −0.0001 | 7.56 | 24.584 | 15 |
| 104 | Pd 65 | 0.0167 −0.0111 0.0001 | 6.66 | 20.071 | 15 |
| 105 | Pd 65 | 0.0037 0.0000 −0.0197 | 6.24 | 17.439 | 15 |
| 106 | Pd 69 | −0.0167 −0.0111 −0.0001 | 6.86 | 20.108 | 15 |
| 107 | Pd 69 | 0.0167 −0.0111 0.0001 | 6.44 | 19.342 | 14 |
| 108 | Pd 69 | 0.0037 0.0000 −0.0197 | 8.31 | 30.832 | 15 |

## The run that the report quotes

```
DAV:   7    -0.786009925023E+03   -0.12671E-03   -0.19507E-02 12192   0.914E-01    0.481E-01
DAV:   8    -0.786010304865E+03   -0.37984E-03   -0.47122E-03 11832   0.895E-01    0.428E-01
DAV:   9    -0.786009093397E+03    0.12115E-02   -0.24006E-03 11808   0.711E-01    0.192E-01
DAV:  10    -0.786009011966E+03    0.81431E-04   -0.78875E-04 12104   0.243E-01    0.714E-02
DAV:  11    -0.786008980805E+03    0.31161E-04   -0.14673E-04 10304   0.129E-01    0.381E-02
DAV:  12    -0.786008984172E+03   -0.33672E-05   -0.98170E-05 10736   0.635E-02    0.246E-02
DAV:  13    -0.786008982099E+03    0.20732E-05   -0.19399E-05  8888   0.463E-02
   1 F= -.78600898E+03 E0= -.78600898E+03  d E =-.267106E-50
```

```
  FREE ENERGIE OF THE ION-ELECTRON SYSTEM (eV)
  ---------------------------------------------------
  free  energy   TOTEN  =      -786.00898210 eV

  energy  without entropy=     -786.00898210  energy(sigma->0) =     -786.00898210
 POSITION                                       TOTAL-FORCE (eV/Angst)
 -----------------------------------------------------------------------------------
     -1.61943      3.66955      8.77926         0.007373      0.004499     -0.018497
     -1.61943      9.23912      8.77926         0.007319      0.004144     -0.018150
     -0.79584      6.45433      4.10923        -0.007683      0.003112      0.020412
     -0.79584      0.88476      4.10923         0.302130      0.177118     -0.461742
     -6.68975      6.53611      3.20544         0.027516     -0.001172     -0.088847
      1.70776      6.53611      3.24930         0.011161     -0.010284      0.006665
     -2.10143      3.58738     11.39200         0.010860     -0.011300      0.014061
     -2.10143      9.15695     11.39200         0.011175     -0.006149      0.012202
     -0.31384      6.37216      1.49649        -0.009321     -0.007269     -0.008683
     -0.31384      0.80259      1.49649        -0.139119     -0.209060     -0.564912
     -4.12303      9.32090      9.63919        -0.008859     -0.009663     -0.007193
     -4.12303      3.75133      9.63919        -0.009336     -0.010477     -0.006991
     -3.97956      6.23595      3.97076         0.006738     -0.014170     -0.010382
      4.41795      6.23595      4.01463         0.001436     -0.013952     -0.010946
      1.56429      3.45117      8.91773        -0.007452     -0.015856      0.010960
     -6.83322      3.45117      8.87386        -0.007672     -0.017469      0.011726
     -3.64266      8.90891      4.35438         0.007098      0.026479     -0.013128
     -3.64266      3.33934      4.35438         0.005403      0.028505     -0.012554
     -7.17012      6.12412      8.49024        -0.007536      0.025193      0.015079
      1.22739      6.12412      8.53411        -0.008395      0.026619      0.013943
      0.49897      4.44878      6.59729        -0.016825      0.000877     -0.021046
     -7.89854      4.44878      6.55343        -0.013862     -0.004111     -0.016249
     -5.48823      7.61365      5.73730        -0.007235     -0.000708      0.005349
      2.90928      7.61365      5.78117        -0.015597     -0.000130      0.007473
      3.07296      4.82887      7.15119         0.011835     -0.000189     -0.004245
     -5.32455      4.82887      7.10733         0.013389      0.000059     -0.004672
     -2.91424      7.23357      6.29120         0.020358     -0.002457      0.027302
     -2.91424      1.66400      6.29120         0.011278     -0.000325      0.026145
      0.87857      4.14374     11.73180         0.001880     -0.001759      0.004212
     -7.51894      4.14374     11.68793         0.000408     -0.002846      0.005078
     -5.65619      6.96868      0.36965        -0.004883      0.000378      0.003470
      2.74133      6.96868      0.41352         0.009291      0.000475      0.002474
      3.24092      4.18390     12.51884        -0.006211      0.001718     -0.002046
     -5.15660      4.18390     12.47497        -0.007764      0.000573     -0.003195
     -3.29384      6.92853      1.15669         0.002270      0.000899     -0.009952
      5.10367      6.92853      1.20056         0.007495     -0.002340     -0.005821
      0.09758      3.10968      2.85204         0.016684      0.039807     -0.128929
      0.09758      8.67925      2.85204        -0.004652      0.024251     -0.011090
     -2.51285      5.89447     10.03645         0.005517      0.022187      0.006565
      5.88467      5.89447     10.08032         0.004878      0.025943      0.009364
     -2.37890     10.18184      6.32738         0.002122      0.005661     -0.003805
     -2.37890      4.61227      6.32738        -0.001922     -0.001731      0.001145
     -0.03637      1.82749      6.56111        -0.001306     -0.004459     -0.022145
     -0.03637      7.39706      6.56111         0.002067      0.002065      0.000054
     -4.65961      7.15008      8.34140        -0.001193      0.002343      0.000602
      3.73790      7.15008      8.38526        -0.000163      0.003323     -0.000049
      6.17121      4.62628      2.48710        -0.004483      0.005721      0.006883
     -2.22630      4.62628      2.44323        -0.002672      0.003568     -0.006334
      2.24434      4.36530      4.54710        -0.000122     -0.001031      0.000706
     -6.15317      4.36530      4.50323        -0.004162      0.009636      0.000948
     -0.18897      1.84149     10.44526         0.000719      0.004590      0.004925
     -0.18897      7.41106     10.44526        -0.000247      0.004578      0.006750
      1.31297      4.39266      0.74872         0.011481      0.012791     -0.005116
      1.31297      9.96224      0.74872         0.018848     -0.008367     -0.008967
     -3.72824      7.17745     12.13977        -0.008742      0.004856     -0.000562
     -3.72824      1.60788     12.13977        -0.015497      0.010318     -0.016012
      0.14465      1.46941      2.89692        -0.230942     -0.015507      1.284841
      0.14096      7.03899      2.91658        -0.003655     -0.027785      0.000835
     -2.55623      9.82377      9.97191         0.003430     -0.030558     -0.006116
     -2.55623      4.25420      9.97191         0.003091     -0.026175     -0.006292
      1.58597      4.71313      7.80351         0.019324     -0.005190     -0.003281
     -6.81155      4.71313      7.75964         0.016476     -0.002266     -0.006623
     -4.00124      7.49791      5.08498        -0.025388     -0.002401     -0.000749
      4.39628      7.49791      5.12885        -0.006770     -0.007012     -0.001107
      4.18694      2.80016      0.09490         0.000922     -0.001891      0.005187
     -4.21057      2.80016      0.05104        -0.000977     -0.001783      0.003193
     -6.60221      5.58494     12.79359         0.003248     -0.003523     -0.003585
      1.79530      5.58494     12.83745        -0.001580     -0.002975     -0.005883
     -4.95465      6.74697      2.25574         0.017747     -0.006107     -0.016801
      3.44287      6.74697      2.29961         0.007331      0.002029     -0.016929
      2.53938      3.96218     10.63275        -0.009307      0.003152      0.020527
     -5.85814      3.96218     10.58888        -0.008766      0.002982      0.020548
 -----------------------------------------------------------------------------------
    total drift:                                0.006000     -0.015556     -0.000633
```

## Frequencies at the wave vectors that the supercell holds, in THz

(0.500, 0.500, 0.000): 0.33 0.33 1.00 1.00 1.24 1.24 1.80 1.80 1.87 1.87 2.08 2.08 2.27 2.27 2.45 2.45 2.61 2.61 2.97 2.97 3.24 3.24 3.38 3.38 3.55 3.55 3.82 3.82 3.96 3.96 4.11 4.11 4.22 4.22 4.41 4.41 4.62 4.62 4.78 4.78 5.06 5.06 5.13 5.13 5.30 5.30 5.35 5.35 5.57 5.57 5.80 5.80 6.17 6.17 6.87 6.87 7.71 7.71 8.40 8.40 10.40 10.40 10.48 10.48 10.89 10.89 11.29 11.29 11.72 11.72 11.84 11.84 11.98 11.98 12.07 12.07 12.28 12.28 12.59 12.59 13.57 13.57 13.89 13.89 14.31 14.31 14.84 14.84 15.14 15.14 17.60 17.60 25.20 25.20 26.33 26.33 26.99 26.99 27.32 27.32 28.00 28.00 28.42 28.42 28.76 28.76 29.11 29.11

Further known sources of error: the form of the fit or interpolation; the phonons' missing dipole–dipole term.
